# The filling of voids for Pd: Os5Pd3

Its self-consistent runs, the preliminary ones and those for corrections included. Energies and band edges depend on the cutoff and k-points, and different programs and functionals share no zero
| Program | Functional | Cutoff (eV) | Cell | Å³/atom | k-points | Energy (eV) | Pressure (GPa) | Largest force (eV/Å) |
| --- | --- | --- | --- | --- | --- | --- | --- | --- |
| VASP | r2scan+rvv10 (spin) | 500 | Pd1 | 14.727 | 20 | −21.08165 |  | 0.0000 |
| VASP | r2scan+rvv10 (spin) | 600 | Pd1 | 14.829 | 56 | −21.06203 | −0.037 | 0.0000 |
| VASP | r2scan+rvv10 (spin) | 500 | Pd1H1 | 8.545 | 86 | −24.63231 |  | 0.0597 |
| VASP | r2scan+rvv10 | 600 | Pd1H1 | 8.637 | 282 | −24.63552 | −0.169 | 0.0040 |
| VASP | r2scan+rvv10 (spin) | 500 | Pd1H1 | 8.505 | 20 | −24.60654 |  | 0.0000 |
| VASP | r2scan+rvv10 (spin) | 600 | Pd1H1 | 8.540 | 47 | −24.63320 | −0.062 | 0.0000 |
| VASP | r2scan+rvv10 (spin) | 600 | Pd1H1 | 8.540 | 47 | −24.63320 | −0.056 | 0.0000 |
| VASP | r2scan+rvv10 (spin) | 500 | Pd1H2 | 7.107 | 16 | −27.72851 |  | 0.0000 |
| VASP | r2scan+rvv10 | 600 | Pd1H2 | 7.200 | 16 | −27.74472 | 0.232 | 0.0000 |
| VASP | r2scan+rvv10 | 600 | Pd1H2 | 7.200 | 45 | −27.78393 | 0.173 | 0.0000 |
| VASP | r2scan+rvv10 (spin) | 500 | Pd1H1 | 8.540 | 20 | −24.60605 |  | 0.0000 |
| VASP | r2scan+rvv10 (spin) | 600 | Pd1H1 | 8.534 | 104 | −24.63604 | −0.013 | 0.0000 |
| VASP | r2scan+rvv10 (spin) | 600 | Pd1H1 | 8.534 | 104 | −24.63605 | 0.003 | 0.0000 |
| VASP | r2scan+rvv10 (spin) | 500 | Pd1H1 | 8.534 | 84 | −24.62457 |  | 0.0000 |
| VASP | r2scan+rvv10 | 500 | Pd1H1 | 8.534 | 84 | −24.62457 |  | 0.0000 |
| VASP | r2scan+rvv10 | 600 | Pd1H1 | 8.537 | 195 | −24.63515 | 0.003 | 0.0000 |
| VASP | r2scan+rvv10 | 600 | Pd1H1 | 8.537 | 104 | −24.63599 | −0.073 | 0.0000 |
